# The study of a defect in HSE06 for S1: AgB3PbF12

Its self-consistent runs, the preliminary ones and those for corrections included. Energies and band edges depend on the cutoff and k-points, and different programs and functionals share no zero. A gap that is reported also takes in k-points off these meshes
| Program | Functional | Cutoff (eV) | Cell | Å³/atom | k-points | Energy (eV) | Band edges on its mesh (eV) | Pressure (GPa) | Largest force (eV/Å) |
| --- | --- | --- | --- | --- | --- | --- | --- | --- | --- |
| Our DFT code | r2scan+rvv10 | 500 | Ag2Pb2B6F24 | 12.585 | 10 | −59429.87118 | 2.7195 7.1171 | −0.163 | 0.0809 |
| Our DFT code | r2scan+rvv10 | 500 | Ag2Pb2B6F24 | 12.587 | 10 | −59429.87269 | 2.7180 7.1152 | 0.001 | 0.0020 |
| Our DFT code | r2scan+rvv10 | 500 | Ag2Pb2B6F24 | 12.587 | 32 | −59429.87293 | 2.7178 7.1158 | 0.001 | 0.0019 |
| Our DFT code | r2scan (the frozen core as stored) | 500 | Ag2Pb2B6F24 | 12.587 | 10 | −59449.31250 | 2.7198 7.1737 | 0.924 | 0.0512 |
| Our DFT code | r2scan (the frozen core as stored) | 500 | Ag2Pb2B6F24 | 12.587 | 32 | −59449.31273 | 2.7196 7.1744 | 0.924 | 0.0512 |
| Our DFT code | r2scan (the frozen core as stored) | 500 | Ag2Pb2B6F24 | 12.587 | 32 | −59449.31273 | 2.7196 7.1744 |  |  |
| Our DFT code | hse06 (the frozen core as stored) | 500 | Ag2Pb2B6F24 | 12.587 | 8 | −59363.40570 | 1.5510 7.6601 |  |  |
| Our DFT code | r2scan (the frozen core as stored) | 500 | Ag2Pb2B6F24 | 12.587 | 24 | −59449.31270 | 2.7198 7.1737 | 0.924 | 0.0512 |
| VASP | r2scan | 420 | Ag2Pb2B6F24 | 12.587 | 24 | −368.78372 |  | −4.035 | 0.1807 |
| VASP | r2scan+rvv10 | 420 | Ag2Pb2B6F24 | 12.587 | 24 | −360.72910 |  | −4.962 | 0.2231 |
| Our DFT code | r2scan | 500 | Ag2Pb2B6F24 | 12.587 | 10 | −59449.31719 | 2.7204 7.1745 | 0.959 | 0.0413 |
| Our DFT code | r2scan | 500 | Ag2Pb2B6F24 | 12.587 | 32 | −59449.31743 | 2.7202 7.1752 | 0.959 | 0.0414 |
| Our DFT code | r2scan | 500 | Ag2Pb2B6F24 | 12.587 | 10 | −59449.31719 | 2.7204 7.1745 |  |  |
| Our DFT code | r2scan | 500 | Ag2Pb2B6F24 | 12.587 | 13 | −59449.31719 | 2.7205 7.1745 |  |  |

Its other runs
| Program | Run | Functional | Cutoff or basis | Atoms | k-mesh | Charge | Energy (eV) | Levels round the gap (eV) |
| --- | --- | --- | --- | --- | --- | --- | --- | --- |
| VASP | supercell | pbesol | 420 eV | 102 | one point |  | −576.52039 | −0.234 −0.202 3.558 3.779 |
| VASP | supercell | pbesol | 420 eV | 102 | one point | +3 | −579.41606 | −1.143 −1.103 −1.067 3.730 |
| VASP | supercell | pbesol | 420 eV | 102 | one point | +1 | −580.79842 | −0.155 −0.118 3.597 3.788 |
| VASP | supercell | pbesol | 420 eV | 102 | one point | +1 | −580.79705 | −0.158 −0.120 3.591 3.783 |
| VASP | supercell | pbesol | 420 eV | 102 | one point | +1 | −580.79673 | −0.153 −0.113 3.599 3.788 |
| VASP | supercell | pbesol | 420 eV | 102 | one point | +1 | −580.79707 | −0.158 −0.123 3.592 3.786 |
| VASP | supercell | pbesol | 420 eV | 102 | one point | +1 | −580.79489 | −0.158 −0.120 3.596 3.786 |
| VASP | supercell | pbesol | 420 eV | 102 | one point | +2 | −580.38376 | −0.787 −0.775 3.613 3.792; −0.693 −0.658 −0.626 3.638 |
| VASP | supercell | pbesol | 420 eV | 102 | one point | +2 | −580.38157 | −0.783 −0.778 3.598 3.775; −0.694 −0.668 −0.638 3.623 |
| VASP | supercell | r2scan+rvv10 | 420 eV | 102 | one point |  | −1082.29623 | −0.164 −0.149 4.191 4.419 |
| VASP | supercell | r2scan+rvv10 | 420 eV | 102 | one point | +1 | −1120.75310 | −0.040 0.025 4.257 4.445 |
| VASP | supercell distorted for a carrier | pbesol | 420 eV | 102 | one point | +1 | −579.43253 | 0.160 0.225 0.997 3.454 |
| VASP | supercell distorted for a carrier | pbesol | 420 eV | 102 | one point | +1 | −579.52620 | 0.063 0.088 1.205 3.740 |
| VASP | supercell distorted for a carrier | pbesol | 420 eV | 102 | one point | +1 | −579.58322 | 0.068 0.094 1.254 3.779 |
| VASP | supercell distorted for a carrier | r2scan+rvv10 | 420 eV | 102 | one point | +1 | −1119.32520 | 0.307 0.381 1.362 3.724 |
| VASP | supercell distorted for a carrier | r2scan+rvv10 | 420 eV | 102 | one point | +1 | −1119.48393 | 0.207 0.248 1.754 4.360 |
| VASP | supercell | pbesol | 420 eV | 102 | one point | +1 | −580.79534 | −0.149 −0.112 3.595 3.783 |
| VASP | supercell | pbesol | 420 eV | 102 | one point | +1 | −580.79374 | −0.172 −0.149 3.569 3.764 |
| VASP | supercell | pbesol | 420 eV | 102 | one point |  | −576.51694 | −0.234 −0.193 3.557 3.783 |
| VASP | supercell | hse06 | 420 eV | 102 | one point | +1 | −694.29221 | −1.202 −1.152 4.766 4.967 |
| VASP | supercell | hse06 | 420 eV | 102 | one point |  | −689.97724 | −1.353 −1.342 4.741 4.967 |
| VASP | supercell | hse06 | 420 eV | 102 | one point |  | −690.93269 | −1.165 2.187 4.959 5.251; −1.219 −1.165 3.797 4.996 |
